# Charges and bonding: CsAl3HgH12, polymorph S21

Calculated with VASP (r²SCAN+rVV10, r²SCAN and HSE06).

The nominal charges in CsAl3HgH12 are Cs +1, Al +3, Hg +2 and H -1.

Charges and bonding of CsAl3HgH12 in polymorph S21
Structure: S21 (Cm), 34 atoms
Method: Bader basins of the density in r²SCAN with rVV10, by critic2

Bader charges (e) and basin volumes (Å³), as each element's mean (± is the change with lighter settings and to HSE06, and at least 0.01)
Cs: +0.83 ± 0.01, nominal charge +1, volume 37.4, sites from +0.82 to +0.84
Al: +2.30 ± 0.03, nominal charge +3, volume 4.9
Hg: -0.02 ± 0.01, nominal charge +2, volume 36.4, sites from -0.06 to +0.02
H: -0.64 ± 0.01, nominal charge -1, volume 10.6, sites from -0.79 to +0.06
Nominal charges are assumed with the formula, for every polymorph alike, and need not be this structure's oxidation states

Hirshfeld charges (e), as each element's mean
Cs +0.35, Al +0.20, Hg +0.19, H -0.10

Least density on the line between neighbours (e/Å³), as a mean, with their mean distance and the ELF there
H–H: 1.81 at 0.75 Å, ELF 1.00
Al–H: 0.38 at 1.73 Å, ELF 0.92
Cs–Hg: 0.07 at 3.69 Å, ELF 0.05
Cs–H: 0.06 at 3.12 Å, ELF 0.04
Only the outer shell of Al counts in this ELF, which raises it beside that element even where a bond is ionic. A high value there doesn't show covalent bonding.

Range of the smooth density's electrostatic energy at the nuclei, among each element's sites (eV; not core levels: no exchange, correlation or one-centre terms)
Cs 0.25, Al 0.45, Hg 0.17, H 3.58

Wall time and hardware
Rough PBE steps, only to start the orbitals (for the charges), in VASP at 600 eV, 34 atoms of S21 (Cm), 8 k-points, 84 bands: 66 s on 16 CPU cores (AMD EPYC)
r²SCAN+rVV10, self-consistent (for the charges), in VASP at 600 eV, 34 atoms of S21 (Cm), 8 k-points, 84 bands: 125 s on 16 CPU cores (AMD EPYC)
r²SCAN+rVV10, ELF of converged orbitals (for the charges), in VASP at 600 eV, 34 atoms of S21 (Cm), 8 k-points, 84 bands: 7 s on 16 CPU cores (AMD EPYC)
Rough PBE steps, only to start the orbitals (for the charges' error bars), in VASP at 500 eV, 34 atoms of S21 (Cm), 8 k-points, 81 bands: 62 s on 16 CPU cores (AMD EPYC)
r²SCAN, self-consistent (for the charges' error bars), in VASP at 500 eV, 34 atoms of S21 (Cm), 8 k-points, 81 bands: 77 s on 16 CPU cores (AMD EPYC)
HSE06, self-consistent from converged r²SCAN orbitals (for the charges' error bars), in VASP at 500 eV, 34 atoms of S21 (Cm), 8 k-points, 62 bands: 610 s on 16 CPU cores (AMD EPYC)
Bader basins in critic2, 34 atoms of S21 (Cm), grid 100×144×180: 10.4 s with 16 CPU threads (AMD EPYC)
Hirshfeld charges in critic2, 34 atoms of S21 (Cm), grid 100×144×180: 28.7 s with 16 CPU threads (AMD EPYC)
